# Phonons of YSiF7 in DFT: Y2Si3Se3F30

Calculated with VASP (r²SCAN+rVV10) and phonopy.

## The displacements

| Run | Atom | Displacement (Å) | Energy above the undisplaced cell (meV) | Restoring force over displacement (eV/Å²) | Electronic steps |
| --- | --- | --- | --- | --- | --- |
| 1 | F 1 | 0.0171 0.0103 −0.0000 | 5.08 | 6.380 | 9 |
| 2 | F 1 | −0.0171 0.0103 0.0000 | 6.65 | 12.792 | 9 |
| 3 | F 1 | 0.0059 0.0000 0.0191 | 6.00 | 11.112 | 9 |
| 4 | F 9 | 0.0171 0.0103 −0.0000 | 5.27 | 6.811 | 9 |
| 5 | F 9 | −0.0171 0.0103 0.0000 | 6.33 | 15.348 | 9 |
| 6 | F 9 | 0.0059 0.0000 0.0191 | 5.28 | 8.116 | 9 |
| 7 | F 17 | 0.0171 0.0103 −0.0000 | 6.82 | 14.542 | 9 |
| 8 | F 17 | −0.0171 0.0103 0.0000 | 5.10 | 5.938 | 9 |
| 9 | F 17 | 0.0059 0.0000 0.0191 | 5.61 | 10.529 | 9 |
| 10 | F 25 | 0.0171 0.0103 −0.0000 | 6.63 | 16.097 | 9 |
| 11 | F 25 | −0.0171 0.0103 0.0000 | 6.93 | 15.171 | 9 |
| 12 | F 25 | 0.0059 0.0000 0.0191 | 6.50 | 16.733 | 10 |
| 13 | F 33 | 0.0171 0.0103 −0.0000 | 5.27 | 5.976 | 9 |
| 14 | F 33 | −0.0171 0.0103 0.0000 | 5.93 | 13.643 | 9 |
| 15 | F 33 | 0.0059 0.0000 0.0191 | 5.74 | 10.536 | 9 |
| 16 | F 41 | 0.0171 0.0103 −0.0000 | 6.94 | 13.831 | 9 |
| 17 | F 41 | −0.0171 0.0103 0.0000 | 5.97 | 14.584 | 9 |
| 18 | F 41 | 0.0059 0.0000 0.0191 | 7.67 | 16.986 | 9 |
| 19 | F 49 | 0.0171 0.0103 −0.0000 | 6.15 | 12.974 | 9 |
| 20 | F 49 | −0.0171 0.0103 0.0000 | 5.30 | 6.130 | 9 |
| 21 | F 49 | 0.0059 0.0000 0.0191 | 4.57 | 4.512 | 9 |
| 22 | Si 57 | 0.0171 0.0103 −0.0000 | 11.54 | 38.493 | 9 |
| 23 | Si 57 | −0.0171 0.0103 0.0000 | 11.33 | 38.661 | 9 |
| 24 | Si 57 | 0.0059 0.0000 0.0191 | 11.88 | 39.291 | 9 |
| 25 | Y 65 | 0.0171 0.0103 −0.0000 | 7.67 | 19.434 | 9 |
| 26 | Y 65 | −0.0171 0.0103 0.0000 | 6.87 | 16.660 | 9 |
| 27 | Y 65 | 0.0059 0.0000 0.0191 | 6.76 | 15.366 | 9 |
| 28 | F 1 | −0.0171 −0.0103 0.0000 | 4.97 | 6.669 | 9 |
| 29 | F 1 | 0.0171 −0.0103 −0.0000 | 6.02 | 13.286 | 9 |
| 30 | F 1 | −0.0059 0.0000 −0.0191 | 5.95 | 11.434 | 9 |
| 31 | F 9 | −0.0171 −0.0103 0.0000 | 4.92 | 6.990 | 9 |
| 32 | F 9 | 0.0171 −0.0103 −0.0000 | 7.11 | 14.702 | 9 |
| 33 | F 9 | −0.0059 0.0000 −0.0191 | 5.40 | 8.057 | 9 |
| 34 | F 17 | −0.0171 −0.0103 0.0000 | 6.50 | 14.918 | 9 |
| 35 | F 17 | 0.0171 −0.0103 −0.0000 | 4.74 | 6.070 | 9 |
| 36 | F 17 | −0.0059 0.0000 −0.0191 | 5.95 | 10.153 | 9 |
| 37 | F 25 | −0.0171 −0.0103 0.0000 | 7.11 | 15.391 | 9 |
| 38 | F 25 | 0.0171 −0.0103 −0.0000 | 6.73 | 15.921 | 9 |
| 39 | F 25 | −0.0059 0.0000 −0.0191 | 7.45 | 15.817 | 9 |
| 40 | F 33 | −0.0171 −0.0103 0.0000 | 4.55 | 5.913 | 9 |
| 41 | F 33 | 0.0171 −0.0103 −0.0000 | 6.83 | 12.949 | 9 |
| 42 | F 33 | −0.0059 0.0000 −0.0191 | 5.93 | 10.595 | 9 |
| 43 | F 41 | −0.0171 −0.0103 0.0000 | 6.20 | 14.724 | 9 |
| 44 | F 41 | 0.0171 −0.0103 −0.0000 | 7.12 | 13.666 | 9 |
| 45 | F 41 | −0.0059 0.0000 −0.0191 | 6.73 | 17.686 | 9 |
| 46 | F 49 | −0.0171 −0.0103 0.0000 | 6.41 | 12.625 | 9 |
| 47 | F 49 | 0.0171 −0.0103 −0.0000 | 4.62 | 6.253 | 9 |
| 48 | F 49 | −0.0059 0.0000 −0.0191 | 4.70 | 4.627 | 9 |
| 49 | Si 57 | −0.0171 −0.0103 0.0000 | 11.29 | 38.441 | 9 |
| 50 | Si 57 | 0.0171 −0.0103 −0.0000 | 11.56 | 38.612 | 9 |
| 51 | Si 57 | −0.0059 0.0000 −0.0191 | 11.28 | 39.341 | 10 |
| 52 | Y 65 | −0.0171 −0.0103 0.0000 | 7.52 | 19.307 | 9 |
| 53 | Y 65 | 0.0171 −0.0103 −0.0000 | 7.31 | 17.059 | 9 |
| 54 | Y 65 | −0.0059 0.0000 −0.0191 | 6.84 | 15.465 | 9 |

## The run that the report quotes

```
DAV:   4    -0.670285648414E+03    0.15807E-02   -0.26835E-02   968   0.865E-01    0.782E-01
DAV:   5    -0.670283743263E+03    0.19052E-02   -0.47427E-03   960   0.263E-01    0.150E-01
DAV:   6    -0.670283801879E+03   -0.58616E-04   -0.99096E-04  1008   0.100E-01    0.108E-01
DAV:   7    -0.670283823360E+03   -0.21481E-04   -0.92746E-05  1104   0.460E-02    0.180E-02
DAV:   8    -0.670283817596E+03    0.57633E-05   -0.96110E-06   632   0.146E-02    0.120E-02
DAV:   9    -0.670283815321E+03    0.22749E-05   -0.17937E-06   408   0.754E-03    0.322E-03
DAV:  10    -0.670283814354E+03    0.96740E-06   -0.10842E-06   408   0.544E-03
   1 F= -.67028381E+03 E0= -.67028381E+03  d E =-.115314E-42
```

```
  FREE ENERGIE OF THE ION-ELECTRON SYSTEM (eV)
  ---------------------------------------------------
  free  energy   TOTEN  =      -670.28381435 eV

  energy  without entropy=     -670.28381435  energy(sigma->0) =     -670.28381435
 POSITION                                       TOTAL-FORCE (eV/Angst)
 -----------------------------------------------------------------------------------
      2.88095      2.18898      5.71061         0.009566     -0.016317      0.000860
      2.88095      7.30307      5.71061         0.005947     -0.015121      0.005495
      0.16636      8.03919      4.22974        -0.011616      0.024748      0.018317
      0.16636      2.92511      4.22974        -0.010371      0.020245      0.011911
      5.93226      4.74603      9.19562        -0.004431     -0.021729     -0.001731
     -2.55224      4.74603      9.20422         0.001007     -0.010497     -0.007821
     -2.88496      5.48215      0.74474         0.035027      0.070230     -0.123479
      5.59955      5.48215      0.73613         0.007459      0.026698     -0.011211
      9.90719      5.04670      8.68969        -0.014129      0.006200      0.000252
      1.42269      5.04670      8.69829        -0.015898     -0.050386     -0.079216
     -6.85989      5.18148      1.25066         0.018437     -0.010895     -0.012514
      1.62461      5.18148      1.24206         0.026206     -0.021789     -0.013516
     -1.09398      7.60374      6.21654         0.020328      0.001356      0.005760
     -1.09398      2.48965      6.21654         0.020588      0.013171     -0.005576
      4.14129      2.62444      3.72382        -0.023837     -0.013182      0.015756
      4.14129      7.73853      3.72382        -0.023265     -0.014644      0.015593
      1.66258      7.38761      8.31955         0.016741      0.025332     -0.109030
      1.66258      2.27352      8.31955         0.001027     -0.013162      0.003332
      1.38473      2.84057      1.62080         0.002569      0.015855     -0.012306
      1.38473      7.95466      1.62080         0.009550      0.026520     -0.012633
      7.15063      4.83056      6.58667         0.001162     -0.022486     -0.006888
     -1.33387      4.83056      6.59528        -0.000741     -0.010094      0.004604
     -4.10333      5.39761      3.35368        -0.005258      0.022412      0.019702
      4.38118      5.39761      3.34508        -0.002332      0.022759      0.014937
     -0.49739      6.46556      8.60497        -0.125867      0.008569     -0.109772
      7.98711      6.46556      8.59637         0.012669      0.006504      0.019563
      3.54470      3.76262      1.33538        -0.020351     -0.007008     -0.028454
     -4.93980      3.76262      1.34398        -0.020586     -0.008289     -0.029074
      0.82610      9.02260      6.30986        -0.008606      0.002125     -0.015159
      0.82610      3.90851      6.30986        -0.009798      0.010193     -0.016096
      2.22120      1.20557      3.63050         0.012680     -0.006783      0.027710
      2.22120      6.31966      3.63050         0.020507     -0.006434      0.032509
      5.68853      2.38322      9.57166        -0.018674     -0.004888      0.000636
      5.68853      7.49731      9.57166        -0.024474      0.005466      0.006445
     -2.64122      7.84496      0.36870         0.027940     -0.054811     -0.091079
     -2.64122      2.73087      0.36870         0.028450     -0.012309     -0.022395
      3.12468      4.94027      5.33457         0.023314      0.003004     -0.006466
     -5.35982      4.94027      5.34317         0.023354      0.000905     -0.004580
     -0.07738      5.28791      4.60578        -0.026434     -0.011364      0.027804
      8.40712      5.28791      4.59718        -0.024836     -0.007364      0.019741
     -3.40038      6.30740      5.42712        -0.026016      0.010159     -0.005945
      5.08412      6.30740      5.41852        -0.030867      0.010324     -0.012381
      6.44769      3.92078      4.51323         0.035376     -0.010175      0.027257
     -2.03681      3.92078      4.52184         0.034888     -0.010177      0.027523
      3.72909      3.75035      9.48771         0.028129      0.006811      0.007654
      3.72909      8.86444      9.48771         0.028573      0.012702      0.005316
     -0.68178      6.47783      0.45264        -0.161039     -0.012630     -0.128413
     -0.68178      1.36374      0.45264        -0.031089     -0.009863     -0.021917
     -4.57955      5.77963      7.77085         0.019214     -0.009832     -0.004292
      3.90495      5.77963      7.76225         0.004782     -0.010838     -0.004394
      7.62686      4.44855      2.16950        -0.009900      0.018380      0.005334
     -0.85764      4.44855      2.17811        -0.012314     -0.002582      0.012774
      4.90826      3.22259      7.14398        -0.012690     -0.014322      0.002942
      4.90826      8.33668      7.14398        -0.018979     -0.007333      0.001608
     -1.86096      7.00559      2.79637         0.013650      0.017839      0.015878
     -1.86096      1.89150      2.79637         0.017484      0.005715     -0.000252
      0.91639      6.43427      9.49766         0.228086      0.006697      0.736590
      0.92225      1.32018      9.51678        -0.014555      0.001523      0.010914
      2.12506      3.79391      0.42357         0.003977      0.019844      0.040411
      2.12506      8.90800      0.42357         0.002609     -0.014979      0.042473
      7.89096      3.87722      5.38945         0.001272      0.011140     -0.018440
     -0.59354      3.87722      5.39805         0.003351     -0.007009     -0.019082
     -4.84366      6.35096      4.55090        -0.002052      0.001379     -0.039829
      3.64085      6.35096      4.54230        -0.003652     -0.000513     -0.039354
      2.86587      3.89534      7.33666         0.016917     -0.012960     -0.007885
      2.86587      9.00943      7.33666         0.022435      0.038308     -0.007782
      0.18143      6.33284      2.60370        -0.039609     -0.004296     -0.071587
      0.18143      1.21875      2.60370         0.000146     -0.008658     -0.008046
     -2.53716      6.45238      7.57817        -0.056398      0.006831     -0.026268
      5.94734      6.45238      7.56957         0.008873      0.006972      0.003216
      5.58447      3.77579      2.36218         0.010311     -0.042888     -0.028282
     -2.90003      3.77579      2.37078         0.006059      0.031691     -0.027676
 -----------------------------------------------------------------------------------
    total drift:                               -0.000154      0.000076     -0.000214
```

## Frequencies at the wave vectors that the supercell holds, in THz

(0.500, 0.500, 0.000): 2.54 2.54 2.60 2.60 2.92 2.92 3.48 3.48 3.66 3.66 3.67 3.67 3.84 3.84 4.10 4.10 4.55 4.55 4.56 4.56 4.82 4.82 4.97 4.97 5.18 5.18 5.39 5.39 5.73 5.73 5.91 5.91 6.40 6.40 6.52 6.52 7.15 7.15 7.33 7.33 7.89 7.89 8.12 8.12 8.31 8.31 8.46 8.46 8.82 8.82 8.82 8.82 9.28 9.28 9.67 9.67 11.34 11.34 11.40 11.40 11.68 11.68 11.69 11.69 12.17 12.17 12.18 12.18 13.05 13.05 13.10 13.10 14.44 14.44 14.47 14.47 14.53 14.53 14.68 14.68 14.81 14.81 14.89 14.89 15.28 15.28 15.46 15.46 16.30 16.30 16.51 16.51 21.05 21.05 21.09 21.09 21.22 21.22 21.36 21.36 21.53 21.53 21.69 21.69 23.73 23.73 23.85 23.85

Further known sources of error: the phonons' missing dipole–dipole term.
